# A search for the whole electrode reaction for S1: Be3V3Cu2IO12

Its self-consistent runs, the preliminary ones and those for corrections included. Energies and band edges depend on the cutoff and k-points, and different programs and functionals share no zero
| Program | Functional | Cutoff (eV) | Cell | Å³/atom | k-points | Energy (eV) | Pressure (GPa) | Largest force (eV/Å) |
| --- | --- | --- | --- | --- | --- | --- | --- | --- |
| VASP | r2scan+rvv10 (spin) | 500 | Be2O2 | 6.847 | 24 | −32.26271 |  | 0.0221 |
| VASP | r2scan+rvv10 | 600 | Be2O2 | 6.851 | 21 | −32.26701 | −0.002 | 0.0005 |
| VASP | r2scan+rvv10 | 600 | Be2O2 | 6.851 | 64 | −32.26726 | −0.002 | 0.0002 |
| VASP | r2scan+rvv10 (spin) | 500 | Cu5I7 | 30.752 | 8 | −225.59330 |  | 0.0326 |
| VASP | r2scan+rvv10 | 600 | Cu5I7 | 29.377 | 11 | −225.70404 | 0.020 | 0.0040 |
| VASP | r2scan+rvv10 (spin) | 500 | Cu5I7 | 29.377 | 18 | −225.70570 |  | 0.0212 |
| VASP | r2scan+rvv10 | 500 | Cu5I7 | 29.377 | 18 | −225.70570 |  | 0.0212 |
| VASP | r2scan+rvv10 (spin) | 500 | Cu5I7 | 29.377 | 18 | −225.70570 |  | 0.0211 |
| VASP | r2scan+rvv10 (spin) | 500 | Cu5I7 | 29.377 | 26 | −225.70362 |  | 0.0224 |
| VASP | r2scan+rvv10 (spin) | 500 | Cu5I7 | 29.377 | 18 | −225.70570 |  | 0.0213 |
| VASP | r2scan+rvv10 | 600 | Cu5I7 | 29.377 | 50 | −225.67132 | −0.054 | 0.0171 |
| VASP | r2scan+rvv10 (spin) | 500 | V2Cu1O6 | 10.893 | 31 | −96.20524 |  | 0.5282 |
| VASP | r2scan+rvv10 (spin) | 600 | V2Cu1O6 | 10.672 | 31 | −96.25779 | 0.059 | 0.0121 |
| VASP | r2scan+rvv10 (spin) | 600 | V2Cu1O6 | 10.672 | 148 | −96.25689 | 0.232 | 0.0130 |
| VASP | r2scan+rvv10 | 500 | V2Cu1O6 | 10.672 | 58 | −95.91132 |  | 0.3568 |
| VASP | r2scan+rvv10 (spin) | 500 | V2Cu1O6 | 10.672 | 58 | −96.22369 |  | 0.0235 |
| VASP | r2scan+rvv10 (spin) | 500 | V4Cu2O12 | 10.672 | 30 | −192.45798 |  | 0.0434 |
| VASP | r2scan+rvv10 (spin) | 500 | V4Cu2O12 | 10.672 | 31 | −192.47181 |  | 0.0433 |
| VASP | r2scan+rvv10 (spin) | 500 | V2Cu1O6 | 10.672 | 61 | −96.22384 |  | 0.0229 |
| VASP | r2scan+rvv10 (spin) | 600 | V4Cu2O12 | 10.672 | 62 | −192.53384 | 0.183 | 0.0556 |
| VASP | r2scan+rvv10 (spin) | 500 | Li1I1 | 26.575 | 10 | −31.13830 |  | 0.0000 |
| VASP | r2scan+rvv10 | 600 | Li1I1 | 26.802 | 8 | −31.13117 | −0.007 | 0.0000 |
| VASP | r2scan+rvv10 | 600 | Li1I1 | 26.802 | 20 | −31.14551 | −0.154 | 0.0000 |
| VASP | r2scan+rvv10 (spin) | 500 | Li1V1O2 | 8.913 | 28 | −41.71322 |  | 0.2477 |
| VASP | r2scan+rvv10 (spin) | 600 | Li1V1O2 | 8.802 | 28 | −41.74274 | 0.020 | 0.0007 |
| VASP | r2scan+rvv10 (spin) | 600 | Li1V1O2 | 8.802 | 72 | −41.74274 | −0.007 | 0.0008 |
| VASP | r2scan+rvv10 | 500 | Li1V1O2 | 8.802 | 35 | −41.13029 |  | 0.3333 |
| VASP | r2scan+rvv10 (spin) | 500 | Li1V1O2 | 8.802 | 35 | −41.72942 |  | 0.0197 |
| VASP | r2scan+rvv10 (spin) | 500 | Li2V2O4 | 8.802 | 46 | −83.57206 |  | 0.3817 |
| VASP | r2scan+rvv10 (spin) | 500 | Li2V2O4 | 8.802 | 20 | −83.46195 |  | 0.0181 |
| VASP | r2scan+rvv10 (spin) | 500 | Li2V2O4 | 8.802 | 42 | −83.57119 |  | 0.3800 |
| VASP | r2scan+rvv10 (spin) | 500 | Li4V4O8 | 8.802 | 21 | −167.14338 |  | 0.3806 |
| VASP | r2scan+rvv10 (spin) | 600 | Li2V2O4 | 8.705 | 25 | −83.64660 | −0.324 | 0.0221 |
| VASP | r2scan+rvv10 (spin) | 500 | Li6V2O8 | 10.429 | 12 | −143.33519 |  | 0.3984 |
| VASP | r2scan+rvv10 | 600 | Li6V2O8 | 10.380 | 10 | −143.42132 | −0.054 | 0.0225 |
| VASP | r2scan+rvv10 | 600 | Li6V2O8 | 10.380 | 30 | −143.42127 | −0.155 | 0.0227 |
| VASP | r2scan+rvv10 (spin) | 500 | Cu1 | 11.454 | 20 | −10.59247 |  | 0.0000 |
| VASP | r2scan+rvv10 | 600 | Cu1 | 11.268 | 72 | −10.54406 | −0.087 | 0.0000 |
| VASP | r2scan+rvv10 (spin) | 500 | Cu1 | 11.268 | 120 | −10.55269 |  | 0.0000 |
| VASP | r2scan+rvv10 | 500 | Cu1 | 11.268 | 120 | −10.55269 |  | 0.0000 |
| VASP | r2scan+rvv10 | 600 | Cu1 | 11.268 | 286 | −10.54507 | 0.047 | 0.0000 |
